# Tests for magnetic moments: Cr2Se2O7

The nominal charges in Cr2Se2O7 are Cr +3, Se +4 and O -2.

Our DFT code, spin-polarised r²SCAN+U with U in eV of Cr 3.59, polymorph S7, seeded moments: free atoms (some lines and columns)
Crystal: 22 atoms, lattice volume = 283.095 Å³
Starting moments: Σ|m| = 12 μB on 4 of 22 sites
SCF iter   1: F=-42702.748381 eV  dr2=7.46e2  M=16.036 μB ∫|m|=17.242 μB
SCF iter   2: F=-43356.135244 eV  dr2=5.90e1  M=12.000 μB ∫|m|=13.849 μB
SCF iter  11: F=-43392.260278 eV  dr2=5.89e-2  M=12.000 μB ∫|m|=12.529 μB
SCF iter  20: F=-43392.280893 eV  dr2=1.33e-5  M=12.000 μB ∫|m|=12.585 μB
SCF converged after 20 iterations
Magnetization: 12.0000 μB (108.0000 up, 96.0000 down)
Absolute magnetization: 12.5874 μB (∫|ρ↑−ρ↓|, with the PAW one-centre terms)
E sigma→0 (E₀):  -43392.280893 eV

Our DFT code, spin-polarised r²SCAN+U with U in eV of Cr 3.59, polymorph S7, seeded moments: nominal charges (some lines and columns)
Crystal: 22 atoms, lattice volume = 283.095 Å³
Starting moments: Σ|m| = 11.4 μB on 4 of 22 sites
SCF iter   1: dr2=4.61e2  M=15.316 μB ∫|m|=16.160 μB
SCF iter   2: dr2=5.05e1  M=12.000 μB ∫|m|=12.560 μB
SCF iter  10: F=-43392.147763 eV  dr2=1.71e-2  M=12.000 μB ∫|m|=12.323 μB
SCF iter  18: F=-43392.280867 eV  dr2=7.44e-6  M=12.000 μB ∫|m|=12.588 μB
SCF converged after 18 iterations
Magnetization: 12.0000 μB (108.0000 up, 96.0000 down)
Absolute magnetization: 12.5901 μB (∫|ρ↑−ρ↓|, with the PAW one-centre terms)
E sigma→0 (E₀):  -43392.280867 eV

Our DFT code, spin-polarised r²SCAN+U with U in eV of Cr 3.59, polymorph S7, seeded moments: last state (some lines and columns)
Crystal: 22 atoms, lattice volume = 283.095 Å³
Starting moments: Σ|m| = 11.6 μB on 4 of 22 sites
SCF iter   1: dr2=5.73e2  M=16.250 μB ∫|m|=17.311 μB
SCF iter   2: dr2=5.32e1  M=12.000 μB ∫|m|=12.697 μB
SCF iter   8: dr2=1.35e-1  M=12.000 μB ∫|m|=12.668 μB
SCF iter  15: F=-43392.280895 eV  dr2=8.92e-6  M=12.000 μB ∫|m|=12.587 μB
SCF converged after 15 iterations
Magnetization: 12.0000 μB (108.0000 up, 96.0000 down)
Absolute magnetization: 12.5892 μB (∫|ρ↑−ρ↓|, with the PAW one-centre terms)
E sigma→0 (E₀):  -43392.280895 eV

Our DFT code, spin-polarised r²SCAN+U with U in eV of Cr 3.59, polymorph S12, seeded moments: free atoms (some lines and columns)
Crystal: 22 atoms, lattice volume = 281.693 Å³
Starting moments: Σ|m| = 12 μB on 4 of 22 sites
SCF iter   1: F=-42741.249329 eV  dr2=7.07e2  M=16.289 μB ∫|m|=17.289 μB
SCF iter   2: F=-43355.052552 eV  dr2=5.87e1  M=12.000 μB ∫|m|=14.216 μB
SCF iter  10: F=-43392.139702 eV  dr2=1.34e-1  M=12.000 μB ∫|m|=12.447 μB
SCF iter  18: F=-43392.195911 eV  dr2=5.68e-6  M=12.000 μB ∫|m|=12.585 μB
SCF converged after 18 iterations
Magnetization: 12.0000 μB (108.0000 up, 96.0000 down)
Absolute magnetization: 12.5863 μB (∫|ρ↑−ρ↓|, with the PAW one-centre terms)
E sigma→0 (E₀):  -43392.195911 eV

Our DFT code, spin-polarised r²SCAN+U with U in eV of Cr 3.59, polymorph S12, seeded moments: nominal charges (some lines and columns)
Crystal: 22 atoms, lattice volume = 281.693 Å³
Starting moments: Σ|m| = 11.4 μB on 4 of 22 sites
SCF iter   1: dr2=4.54e2  M=15.549 μB ∫|m|=16.188 μB
SCF iter   2: dr2=4.96e1  M=12.000 μB ∫|m|=12.538 μB
SCF iter  10: F=-43392.064455 eV  dr2=1.61e-2  M=12.000 μB ∫|m|=12.318 μB
SCF iter  18: F=-43392.195886 eV  dr2=7.08e-6  M=12.000 μB ∫|m|=12.585 μB
SCF converged after 18 iterations
Magnetization: 12.0000 μB (108.0000 up, 96.0000 down)
Absolute magnetization: 12.5869 μB (∫|ρ↑−ρ↓|, with the PAW one-centre terms)
E sigma→0 (E₀):  -43392.195886 eV

Our DFT code, spin-polarised r²SCAN+U with U in eV of Cr 3.59, polymorph S12, seeded moments: last state (some lines and columns)
Crystal: 22 atoms, lattice volume = 281.693 Å³
Starting moments: Σ|m| = 11.61 μB on 4 of 22 sites
SCF iter   1: dr2=5.60e2  M=16.601 μB ∫|m|=17.654 μB
SCF iter   2: dr2=4.93e1  M=12.000 μB ∫|m|=12.325 μB
SCF iter   8: dr2=2.10e-2  M=12.000 μB ∫|m|=12.658 μB
SCF iter  15: F=-43392.195912 eV  dr2=2.79e-6  M=12.000 μB ∫|m|=12.584 μB
SCF converged after 15 iterations
Magnetization: 12.0000 μB (108.0000 up, 96.0000 down)
Absolute magnetization: 12.5859 μB (∫|ρ↑−ρ↓|, with the PAW one-centre terms)
E sigma→0 (E₀):  -43392.195912 eV

Our DFT code, spin-polarised r²SCAN+U with U in eV of Cr 3.61, polymorph S2, seeded moments: free atoms (some lines and columns)
Crystal: 22 atoms, lattice volume = 275.547 Å³
Starting moments: Σ|m| = 12 μB on 4 of 22 sites
SCF iter   1: F=-43336.197732 eV  dr2=7.33e1  M=12.001 μB ∫|m|=16.172 μB
SCF iter   2: F=-43382.841258 eV  dr2=1.64e1  M=12.000 μB ∫|m|=14.206 μB
SCF iter   7: F=-43392.311192 eV  dr2=2.87e-2  M=12.000 μB ∫|m|=12.810 μB
SCF iter  13: F=-43392.322829 eV  dr2=6.87e-6  M=12.000 μB ∫|m|=12.687 μB
SCF converged after 13 iterations
Magnetization: 12.0000 μB (108.0000 up, 96.0000 down)
Absolute magnetization: 12.7054 μB (∫|ρ↑−ρ↓|, with the PAW one-centre terms)
E sigma→0 (E₀):  -43392.322829 eV

Our DFT code, spin-polarised r²SCAN+U with U in eV of Cr 3.61, polymorph S2, seeded moments: nominal charges (some lines and columns)
Crystal: 22 atoms, lattice volume = 275.547 Å³
Starting moments: Σ|m| = 11.4 μB on 4 of 22 sites
SCF iter   1: dr2=4.47e1  M=12.000 μB ∫|m|=13.000 μB
SCF iter   2: dr2=1.64e1  M=12.000 μB ∫|m|=12.818 μB
SCF iter  10: F=-43392.205820 eV  dr2=4.53e-4  M=12.000 μB ∫|m|=12.483 μB
SCF iter  18: F=-43392.322813 eV  dr2=3.44e-6  M=12.000 μB ∫|m|=12.688 μB
SCF converged after 18 iterations
Magnetization: 12.0000 μB (108.0000 up, 96.0000 down)
Absolute magnetization: 12.7069 μB (∫|ρ↑−ρ↓|, with the PAW one-centre terms)
E sigma→0 (E₀):  -43392.322813 eV

Our DFT code, spin-polarised r²SCAN+U with U in eV of Cr 3.61, polymorph S2, seeded moments: last state (some lines and columns)
Crystal: 22 atoms, lattice volume = 275.547 Å³
Starting moments: Σ|m| = 11.58 μB on 4 of 22 sites
SCF iter   1: dr2=4.93e1  M=12.000 μB ∫|m|=13.598 μB
SCF iter   2: dr2=1.67e1  M=12.000 μB ∫|m|=13.199 μB
SCF iter   8: dr2=2.22e-3  M=12.000 μB ∫|m|=12.783 μB
SCF iter  14: F=-43392.322829 eV  dr2=1.39e-6  M=12.000 μB ∫|m|=12.685 μB
SCF converged after 14 iterations
Magnetization: 12.0000 μB (108.0000 up, 96.0000 down)
Absolute magnetization: 12.7037 μB (∫|ρ↑−ρ↓|, with the PAW one-centre terms)
E sigma→0 (E₀):  -43392.322829 eV

Our DFT code, spin-polarised r²SCAN+U with U in eV of Cr 3.59, polymorph S3, seeded moments: free atoms (some lines and columns)
Crystal: 22 atoms, lattice volume = 276.525 Å³
Starting moments: Σ|m| = 12 μB on 4 of 22 sites
SCF iter   1: F=-43326.584071 eV  dr2=8.33e1  M=12.274 μB ∫|m|=16.315 μB
SCF iter   2: F=-43371.317376 eV  dr2=3.12e1  M=12.000 μB ∫|m|=14.759 μB
SCF iter   8: F=-43392.261269 eV  dr2=9.66e-3  M=12.000 μB ∫|m|=12.754 μB
SCF iter  14: F=-43392.265055 eV  dr2=3.45e-6  M=12.000 μB ∫|m|=12.708 μB
SCF converged after 14 iterations
Magnetization: 12.0000 μB (108.0000 up, 96.0000 down)
Absolute magnetization: 12.7293 μB (∫|ρ↑−ρ↓|, with the PAW one-centre terms)
E sigma→0 (E₀):  -43392.265055 eV

Our DFT code, spin-polarised r²SCAN+U with U in eV of Cr 3.59, polymorph S3, seeded moments: nominal charges (some lines and columns)
Crystal: 22 atoms, lattice volume = 276.525 Å³
Starting moments: Σ|m| = 11.4 μB on 4 of 22 sites
SCF iter   1: dr2=4.96e1  M=12.000 μB ∫|m|=13.131 μB
SCF iter   2: dr2=1.78e1  M=12.000 μB ∫|m|=12.907 μB
SCF iter  10: F=-43392.148409 eV  dr2=5.44e-4  M=12.000 μB ∫|m|=12.509 μB
SCF iter  19: F=-43392.265045 eV  dr2=4.41e-6  M=12.000 μB ∫|m|=12.710 μB
SCF converged after 19 iterations
Magnetization: 12.0000 μB (108.0000 up, 96.0000 down)
Absolute magnetization: 12.7306 μB (∫|ρ↑−ρ↓|, with the PAW one-centre terms)
E sigma→0 (E₀):  -43392.265045 eV

Our DFT code, spin-polarised r²SCAN+U with U in eV of Cr 3.59, polymorph S3, seeded moments: last state (some lines and columns)
Crystal: 22 atoms, lattice volume = 276.525 Å³
Starting moments: Σ|m| = 11.6 μB on 4 of 22 sites
SCF iter   1: dr2=5.53e1  M=12.000 μB ∫|m|=13.791 μB
SCF iter   2: dr2=1.80e1  M=12.000 μB ∫|m|=13.311 μB
SCF iter   8: dr2=1.20e-3  M=12.000 μB ∫|m|=12.842 μB
SCF iter  15: F=-43392.265057 eV  dr2=1.14e-6  M=12.000 μB ∫|m|=12.707 μB
SCF converged after 15 iterations
Magnetization: 12.0000 μB (108.0000 up, 96.0000 down)
Absolute magnetization: 12.7276 μB (∫|ρ↑−ρ↓|, with the PAW one-centre terms)
E sigma→0 (E₀):  -43392.265057 eV

Our DFT code, spin-polarised r²SCAN+U with U in eV of Cr 3.57, polymorph S4, seeded moments: free atoms (some lines and columns)
Crystal: 22 atoms, lattice volume = 265.891 Å³
Starting moments: Σ|m| = 12 μB on 4 of 22 sites
SCF iter   1: F=-43333.862723 eV  dr2=7.59e1  M=12.404 μB ∫|m|=15.986 μB
SCF iter   2: F=-43374.443554 eV  dr2=2.77e1  M=12.000 μB ∫|m|=14.538 μB
SCF iter   8: F=-43392.164086 eV  dr2=7.85e-3  M=12.000 μB ∫|m|=12.624 μB
SCF iter  14: F=-43392.167223 eV  dr2=4.12e-6  M=12.000 μB ∫|m|=12.588 μB
SCF converged after 14 iterations
Magnetization: 12.0000 μB (108.0000 up, 96.0000 down)
Absolute magnetization: 12.6094 μB (∫|ρ↑−ρ↓|, with the PAW one-centre terms)
E sigma→0 (E₀):  -43392.167223 eV

Our DFT code, spin-polarised r²SCAN+U with U in eV of Cr 3.57, polymorph S4, seeded moments: nominal charges (some lines and columns)
Crystal: 22 atoms, lattice volume = 265.891 Å³
Starting moments: Σ|m| = 11.4 μB on 4 of 22 sites
SCF iter   1: dr2=4.65e1  M=12.000 μB ∫|m|=13.001 μB
SCF iter   2: dr2=1.70e1  M=12.000 μB ∫|m|=12.788 μB
SCF iter  10: F=-43392.056232 eV  dr2=6.17e-4  M=12.000 μB ∫|m|=12.421 μB
SCF iter  18: F=-43392.167200 eV  dr2=4.46e-6  M=12.000 μB ∫|m|=12.589 μB
SCF converged after 18 iterations
Magnetization: 12.0000 μB (108.0000 up, 96.0000 down)
Absolute magnetization: 12.6103 μB (∫|ρ↑−ρ↓|, with the PAW one-centre terms)
E sigma→0 (E₀):  -43392.167200 eV

Our DFT code, spin-polarised r²SCAN+U with U in eV of Cr 3.57, polymorph S4, seeded moments: last state (some lines and columns)
Crystal: 22 atoms, lattice volume = 265.891 Å³
Starting moments: Σ|m| = 11.5 μB on 4 of 22 sites
SCF iter   1: dr2=5.08e1  M=12.000 μB ∫|m|=13.569 μB
SCF iter   2: dr2=1.74e1  M=12.000 μB ∫|m|=13.149 μB
SCF iter   8: dr2=3.14e-3  M=12.000 μB ∫|m|=12.683 μB
SCF iter  14: F=-43392.167219 eV  dr2=2.33e-6  M=12.000 μB ∫|m|=12.585 μB
SCF converged after 14 iterations
Magnetization: 12.0000 μB (108.0000 up, 96.0000 down)
Absolute magnetization: 12.6062 μB (∫|ρ↑−ρ↓|, with the PAW one-centre terms)
E sigma→0 (E₀):  -43392.167219 eV

Our DFT code, spin-polarised r²SCAN+U with U in eV of Cr 3.61, polymorph S5, seeded moments: free atoms (some lines and columns)
Crystal: 22 atoms, lattice volume = 270.949 Å³
Starting moments: Σ|m| = 12 μB on 4 of 22 sites
SCF iter   1: F=-43209.980039 eV  dr2=2.07e2  M=15.443 μB ∫|m|=17.202 μB
SCF iter   2: F=-43371.036297 eV  dr2=3.26e1  M=12.000 μB ∫|m|=14.677 μB
SCF iter   7: F=-43392.138119 eV  dr2=1.12e-1  M=12.000 μB ∫|m|=12.985 μB
SCF iter  13: F=-43392.182483 eV  dr2=1.43e-5  M=12.000 μB ∫|m|=12.653 μB
SCF converged after 13 iterations
Magnetization: 12.0000 μB (108.0000 up, 96.0000 down)
Absolute magnetization: 12.6701 μB (∫|ρ↑−ρ↓|, with the PAW one-centre terms)
E sigma→0 (E₀):  -43392.182483 eV

Our DFT code, spin-polarised r²SCAN+U with U in eV of Cr 3.61, polymorph S5, seeded moments: nominal charges (some lines and columns)
Crystal: 22 atoms, lattice volume = 270.949 Å³
Starting moments: Σ|m| = 11.4 μB on 4 of 22 sites
SCF iter   1: dr2=6.81e1  M=12.302 μB ∫|m|=13.746 μB
SCF iter   2: dr2=1.78e1  M=12.000 μB ∫|m|=12.916 μB
SCF iter  10: F=-43392.056042 eV  dr2=4.02e-4  M=12.000 μB ∫|m|=12.474 μB
SCF iter  18: F=-43392.182459 eV  dr2=5.08e-6  M=12.000 μB ∫|m|=12.654 μB
SCF converged after 18 iterations
Magnetization: 12.0000 μB (108.0000 up, 96.0000 down)
Absolute magnetization: 12.6714 μB (∫|ρ↑−ρ↓|, with the PAW one-centre terms)
E sigma→0 (E₀):  -43392.182459 eV

Our DFT code, spin-polarised r²SCAN+U with U in eV of Cr 3.61, polymorph S5, seeded moments: last state (some lines and columns)
Crystal: 22 atoms, lattice volume = 270.949 Å³
Starting moments: Σ|m| = 11.6 μB on 4 of 22 sites
SCF iter   1: dr2=1.23e2  M=14.183 μB ∫|m|=15.169 μB
SCF iter   2: dr2=3.04e1  M=12.000 μB ∫|m|=13.449 μB
SCF iter   8: dr2=1.63e-2  M=12.000 μB ∫|m|=12.838 μB
SCF iter  15: F=-43392.182486 eV  dr2=1.88e-6  M=12.000 μB ∫|m|=12.652 μB
SCF converged after 15 iterations
Magnetization: 12.0000 μB (108.0000 up, 96.0000 down)
Absolute magnetization: 12.6697 μB (∫|ρ↑−ρ↓|, with the PAW one-centre terms)
E sigma→0 (E₀):  -43392.182486 eV
